# HSE06 under pressure for S98: K2NaCa6Ta6Tl2CuO24

Its self-consistent runs, the preliminary ones and those for corrections included. Energies and band edges depend on the cutoff and k-points, and different programs and functionals share no zero. A gap that is reported also takes in k-points off these meshes
| Program | Functional | Cutoff (eV) | Cell | Å³/atom | k-points | Energy (eV) | Band edges on its mesh (eV) | Pressure (GPa) | Largest force (eV/Å) |
| --- | --- | --- | --- | --- | --- | --- | --- | --- | --- |
| Our DFT code | r2scan+rvv10 | 500 | K2Na1Tl2Ca6Cu1Ta6O24 | 13.431 | 42 | −118384.20928 | 9.0973 10.6571 | 0.013 | 0.0020 |
| Our DFT code | r2scan+rvv10 | 500 | K2Na1Tl2Ca6Cu1Ta6O24 | 13.566 | 42 | −118384.17334 | 8.9388 10.5505 | −1.100 | 0.0022 |
| Our DFT code | r2scan+rvv10 | 500 | K2Na1Tl2Ca6Cu1Ta6O24 | 13.566 | 42 | −118384.17917 | 8.9166 10.4853 | −1.022 | 0.0015 |
| Our DFT code | r2scan+rvv10 | 500 | K2Na1Tl2Ca6Cu1Ta6O24 | 13.566 | 42 | −118384.17731 | 8.9488 10.5216 | −1.051 | 0.0012 |
| Our DFT code | r2scan+rvv10 | 500 | K2Na1Tl2Ca6Cu1Ta6O24 | 13.431 | 42 | −118384.19240 | 9.0951 10.6476 | −0.015 | 0.0012 |
| Our DFT code | r2scan+rvv10 | 500 | K2Na1Tl2Ca6Cu1Ta6O24 | 13.431 | 42 | −118384.18889 | 9.1069 10.6689 | −0.061 | 0.0017 |
| Our DFT code | r2scan+rvv10 | 500 | K2Na1Tl2Ca6Cu1Ta6O24 | 13.431 | 42 | −118384.19023 | 9.1234 10.6608 | 0.056 | 0.0011 |
| Our DFT code | r2scan+rvv10 | 500 | K2Na1Tl2Ca6Cu1Ta6O24 | 13.165 | 42 | −118384.13033 | 9.4288 10.9477 | 2.296 | 0.0014 |
| Our DFT code | r2scan+rvv10 | 500 | K2Na1Tl2Ca6Cu1Ta6O24 | 13.702 | 42 | −118384.13473 | 8.7737 10.3809 | −2.067 | 0.0014 |
| Our DFT code | hse06 | 500 | K2Na1Tl2Ca6Cu1Ta6O24 | 13.431 | 6 | −118250.06539 | 8.5508 10.7992 |  |  |
| Our DFT code | r2scan+rvv10 | 500 | K2Na1Tl2Ca6Cu1Ta6O24 | 13.165 | 13 | −118384.13038 | 9.4177 10.9768 |  |  |
| Our DFT code | r2scan+rvv10 | 500 | K2Na1Tl2Ca6Cu1Ta6O24 | 13.431 | 13 | −118384.20934 | 9.0865 10.6845 |  |  |
| Our DFT code | r2scan+rvv10 | 500 | K2Na1Tl2Ca6Cu1Ta6O24 | 13.702 | 13 | −118384.13476 | 8.7633 10.4069 |  |  |
| Our DFT code | hse06 | 500 | K2Na1Tl2Ca6Cu1Ta6O24 | 13.165 | 6 | −118249.86193 | 8.8661 11.0956 |  |  |
| Our DFT code | hse06 | 500 | K2Na1Tl2Ca6Cu1Ta6O24 | 13.431 | 6 | −118250.07857 | 8.5410 10.8086 |  |  |
| Our DFT code | hse06 | 500 | K2Na1Tl2Ca6Cu1Ta6O24 | 13.702 | 6 | −118250.14198 | 8.2230 10.5365 |  |  |
